# Phonons of MgBr2 in DFT: RbMgAuBr4

Calculated with VASP (r²SCAN+rVV10) and phonopy.

## The displacements

| Run | Atom | Displacement (Å) | Energy above the undisplaced cell (meV) | Restoring force over displacement (eV/Å²) | Electronic steps |
| --- | --- | --- | --- | --- | --- |
| 1 | Mg 1 | 0.0151 −0.0044 0.0124 | 0.96 | 4.783 | 11 |
| 2 | Br 14 | 0.0151 −0.0044 0.0124 | 0.81 | 4.330 | 11 |
| 3 | Br 14 | −0.0151 0.0044 −0.0124 | 0.94 | 4.465 | 11 |
| 4 | Mg 1 | −0.0151 0.0044 −0.0124 | 0.96 | 4.784 | 11 |

## The run that the report quotes

```
DAV:   5    -0.458786911367E+03    0.62887E-03   -0.10495E-03   344   0.813E-02    0.115E-01
DAV:   6    -0.458786464354E+03    0.44701E-03   -0.16407E-03   328   0.770E-02    0.510E-02
DAV:   7    -0.458786464871E+03   -0.51613E-06   -0.13237E-04   336   0.255E-02    0.261E-02
DAV:   8    -0.458786472178E+03   -0.73079E-05   -0.14798E-05   328   0.840E-03    0.118E-02
DAV:   9    -0.458786476219E+03   -0.40408E-05   -0.31211E-06   232   0.397E-03    0.508E-03
DAV:  10    -0.458786479858E+03   -0.36385E-05   -0.50442E-06   288   0.438E-03    0.139E-03
DAV:  11    -0.458786479035E+03    0.82313E-06   -0.40520E-07   176   0.162E-03
   1 F= -.45878648E+03 E0= -.45878648E+03  d E =-.303944E-13
```

```
  FREE ENERGIE OF THE ION-ELECTRON SYSTEM (eV)
  ---------------------------------------------------
  free  energy   TOTEN  =      -458.78647903 eV

  energy  without entropy=     -458.78647903  energy(sigma->0) =     -458.78647903
 POSITION                                       TOTAL-FORCE (eV/Angst)
 -----------------------------------------------------------------------------------
      1.89654     -5.51400      6.27869         0.077752     -0.022458      0.051918
      1.91161     -9.93303      0.00000        -0.003844      0.007366      0.002475
     -0.00000     -6.62202      0.00000        -0.003165      0.001403     -0.000692
      5.73484     -5.51835      6.29109        -0.012137      0.002803      0.003943
      5.73484     -9.93303      0.00000         0.007383     -0.007596      0.011084
      3.82322     -6.62202     -0.00000         0.001399     -0.000516      0.002028
      1.91161     -3.31101      0.00000        -0.002965      0.000457     -0.000298
      0.00000     -0.00000      0.00000        -0.002945      0.000441     -0.000264
      1.91161    -12.14037      6.29109         0.001433     -0.000522      0.002054
      0.00000     -8.82936      6.29109         0.007416     -0.007627      0.011150
     -1.91161     -5.51835      6.29109        -0.012268      0.002794      0.004025
     -1.91161     -9.93303      0.00000        -0.003189      0.001416     -0.000712
      3.82322     -8.82936      6.29109        -0.003879      0.007343      0.002421
      1.91161    -12.14037      1.49750        -0.007660      0.002572      0.006821
     -0.00000     -8.82936      1.49750         0.001010     -0.000804      0.005428
     -1.91161     -5.51835      1.49750         0.002708     -0.001617      0.005337
      3.82322     -4.41468      7.78859        -0.018417     -0.005866     -0.018259
      3.82322     -8.82936      1.49750        -0.001707     -0.000626      0.002532
      1.91161     -5.51835      1.49750         0.000318      0.000002      0.005141
     -0.00000     -2.20734      1.49750         0.002648      0.000155      0.004682
      7.64645     -8.82936      1.49750         0.000812      0.001983      0.004290
      5.73484     -5.51835      1.49750        -0.001433     -0.001182      0.003600
     -1.91161     -7.72569      7.78859         0.001045      0.001539      0.003076
     -1.91161    -12.14037      1.49750         0.001344     -0.000248      0.004918
      3.82322    -11.03670      7.78859         0.000622     -0.000792      0.004800
      1.91161     -7.72569      7.78859        -0.005865      0.012350     -0.012816
      3.82322    -13.24404      4.79359         0.000444      0.000029     -0.004499
      1.91161     -9.93303      4.79359        -0.001639     -0.000662     -0.007074
     -0.00000     -6.62202      4.79359        -0.020367     -0.007133     -0.029501
      0.00000    -11.03670     -1.49750         0.002681     -0.001539     -0.004525
      5.73484     -9.93303      4.79359         0.000905     -0.000795     -0.004317
      3.82322     -6.62202      4.79359        -0.007733      0.002642     -0.002938
      1.91161     -3.31101      4.79359        -0.005661      0.013260     -0.022942
      1.91161     -7.72569     -1.49750         0.000718     -0.000833     -0.004791
      0.00000     -4.41468     -1.49750         0.001467     -0.000259     -0.004797
      5.73484     -3.31101      4.79359         0.000930      0.001538     -0.006624
      5.73484     -7.72569     -1.49750        -0.001558     -0.001183     -0.006228
     -1.91161     -9.93303      4.79359         0.000757      0.002039     -0.005476
     -3.82322     -6.62202      4.79359         0.002641      0.000127     -0.004970
 -----------------------------------------------------------------------------------
    total drift:                                0.000001     -0.000028     -0.000003
```

## Frequencies at the wave vectors that the supercell holds, in THz

(0.231, −0.077, 0.462): 1.58 1.97 2.84 3.02 3.88 4.37 6.28 7.19 8.87

(−0.462, 0.154, 0.077): 2.52 3.00 3.14 3.40 3.91 4.38 6.02 6.75 8.67

Further known sources of error: the phonons' missing dipole–dipole term.
